# A comparison of magnetic orders under pressure for F1-1: Hg2Ge3Ru3Pb4F44

Its self-consistent runs. A gap that is reported also takes in k-points off these meshes
| Program | Functional | Cutoff (eV) | Cell | Å³/atom | k-points | Energy (eV) | Band edges on its mesh (eV) | Pressure (GPa) | Largest force (eV/Å) |
| --- | --- | --- | --- | --- | --- | --- | --- | --- | --- |
| Our DFT code | r2scan+rvv10 (spin) | 500 | Pb4Hg2Ge3Ru3F44 | 13.838 | 36 | −141498.69372 | 3.7513 4.1786 | −0.151 | 0.0014 |
| Our DFT code | r2scan+rvv10 (spin) | 500 | Pb4Hg2Ge3Ru3F44 | 13.977 | 36 | −141498.67662 | 3.5999 4.0308 | −0.396 | 0.0011 |
| Our DFT code | r2scan+rvv10 (spin) | 500 | Pb4Hg2Ge3Ru3F44 | 13.977 | 36 | −141498.67506 | 3.5995 4.0305 | −0.425 | 0.0009 |
| Our DFT code | r2scan+rvv10 (spin) | 500 | Pb4Hg2Ge3Ru3F44 | 13.977 | 36 | −141498.67180 | 3.5952 4.0243 | −0.454 | 0.0011 |
| Our DFT code | r2scan+rvv10 (spin) | 500 | Pb4Hg2Ge3Ru3F44 | 13.838 | 36 | −141498.68835 | 3.7545 4.1870 | −0.110 | 0.0023 |
| Our DFT code | r2scan+rvv10 (spin) | 500 | Pb4Hg2Ge3Ru3F44 | 13.838 | 36 | −141498.68672 | 3.7668 4.1949 | −0.120 | 0.0019 |
| Our DFT code | r2scan+rvv10 (spin) | 500 | Pb4Hg2Ge3Ru3F44 | 13.838 | 36 | −141498.68733 | 3.7511 4.1758 | −0.121 | 0.0010 |
| Our DFT code | r2scan+rvv10 (spin) | 500 | Pb4Hg2Ge3Ru3F44 | 13.564 | 36 | −141498.68036 | 4.0482 4.4697 | 0.435 | 0.0016 |
| Our DFT code | r2scan+rvv10 (spin) | 500 | Pb4Hg2Ge3Ru3F44 | 14.117 | 36 | −141498.65409 | 3.4492 3.8844 | −0.660 | 0.0019 |
| Our DFT code | r2scan+rvv10 (spin) | 500 | Pb4Hg2Ge3Ru3F44 | 13.564 | 36 | −141498.68045 | 4.0473 4.4689 | 0.434 | 0.0016 |
| Our DFT code | r2scan+rvv10 (spin) | 500 | Pb4Hg2Ge3Ru3F44 | 14.117 | 36 | −141498.65403 | 3.4498 3.8850 | −0.660 | 0.0020 |
| Our DFT code | r2scan+rvv10 (spin) | 500 | Pb4Hg2Ge3Ru3F44 | 13.564 | 36 | −141498.67935 | 4.0447 4.4699 | 0.435 | 0.0096 |
| Our DFT code | r2scan+rvv10 (spin) | 500 | Pb4Hg2Ge3Ru3F44 | 13.838 | 36 | −141498.69256 | 3.7490 4.1792 | −0.149 | 0.0087 |
| Our DFT code | r2scan+rvv10 (spin) | 500 | Pb4Hg2Ge3Ru3F44 | 14.117 | 36 | −141498.65281 | 3.4478 3.8852 | −0.659 | 0.0079 |
